# The removal of one atom for MoPbO3: Sr2Eu2MnMo12Pb7O36

Its self-consistent runs, the preliminary ones and those for corrections included. Energies and band edges depend on the program, functional, cutoff and k-points. VASP's pressures are less well converged than its energies
| Program | Functional | Cutoff (eV) | Cell | Å³/atom | k-points | Energy (eV) | Pressure (GPa) | Largest force (eV/Å) |
| --- | --- | --- | --- | --- | --- | --- | --- | --- |
| VASP | r2scan+rvv10 | 600 | Pb4Mo4O12 | 15.074 | 7 | −434.01232 | −0.003 | 0.0055 |
| VASP | r2scan+rvv10 | 600 | Pb4Mo4O12 | 15.074 | 22 | −434.01293 | 0.013 | 0.0118 |
| VASP | r2scan+rvv10 | 600 | Pb4Mo4O12 | 15.069 | 7 | −434.01247 | −0.001 | 0.0148 |
| VASP | r2scan+rvv10 | 600 | Pb4Mo4O12 | 15.069 | 22 | −434.01281 | 0.020 | 0.0213 |
